# A search for the first reaction for S8: In4TeCl16

Its self-consistent runs, the preliminary ones and those for corrections included. Energies and band edges depend on the cutoff and k-points, and different programs and functionals share no zero
| Program | Functional | Cutoff (eV) | Cell | Å³/atom | k-points | Energy (eV) | Pressure (GPa) | Largest force (eV/Å) |
| --- | --- | --- | --- | --- | --- | --- | --- | --- |
| VASP | r2scan+rvv10 (spin) | 500 | In2Cl6 | 28.165 | 10 | −90.39908 |  | 0.0186 |
| VASP | r2scan+rvv10 | 600 | In2Cl6 | 26.297 | 7 | −90.45019 | −0.010 | 0.0026 |
| VASP | r2scan+rvv10 | 600 | In2Cl6 | 26.297 | 33 | −90.45183 | 0.076 | 0.0034 |
| VASP | r2scan+rvv10 (spin) | 500 | Te8Cl32 | 33.565 | 4 | −416.43815 |  | 0.1289 |
| VASP | r2scan+rvv10 | 600 | Te8Cl32 | 29.219 | 2 | −417.06183 | −0.003 | 0.0088 |
| VASP | r2scan+rvv10 | 600 | Te8Cl32 | 29.219 | 8 | −417.07422 | 0.060 | 0.0093 |
| VASP | r2scan+rvv10 (spin) | 500 | Zn4O8 | 9.665 | 8 | −91.44643 |  | 0.0824 |
| VASP | r2scan+rvv10 | 600 | Zn4O8 | 9.568 | 6 | −91.43983 | 0.097 | 0.0053 |
| VASP | r2scan+rvv10 | 600 | Zn4O8 | 9.568 | 22 | −91.43944 | 0.232 | 0.0064 |
| VASP | r2scan+rvv10 (spin) | 500 | Zn2O2 | 11.788 | 21 | −35.15906 |  | 0.0176 |
| VASP | r2scan+rvv10 | 600 | Zn2O2 | 11.757 | 10 | −35.15202 | −0.087 | 0.0009 |
| VASP | r2scan+rvv10 | 600 | Zn2O2 | 11.757 | 48 | −35.15797 | −0.015 | 0.0007 |
| VASP | r2scan+rvv10 (spin) | 500 | Zn1O1 | 11.784 | 16 | −17.56121 |  | 0.0000 |
| VASP | r2scan+rvv10 | 600 | Zn1O1 | 11.739 | 10 | −17.55696 | −0.079 | 0.0000 |
| VASP | r2scan+rvv10 | 600 | Zn1O1 | 11.739 | 35 | −17.56191 | −0.013 | 0.0000 |
| VASP | r2scan+rvv10 (spin) | 500 | Zn4O4 | 12.324 | 12 | −70.00801 |  | 0.0196 |
| VASP | r2scan+rvv10 | 600 | Zn4O4 | 12.273 | 9 | −70.00245 | −0.028 | 0.0012 |
| VASP | r2scan+rvv10 | 600 | Zn4O4 | 12.273 | 33 | −70.00913 | −0.018 | 0.0010 |
| VASP | r2scan+rvv10 (spin) | 500 | Zn2Cl4 | 25.103 | 9 | −48.35465 |  | 0.0383 |
| VASP | r2scan+rvv10 | 600 | Zn2Cl4 | 23.543 | 6 | −48.38713 | 0.011 | 0.0022 |
| VASP | r2scan+rvv10 | 600 | Zn2Cl4 | 23.543 | 24 | −48.38867 | 0.083 | 0.0031 |
| VASP | r2scan+rvv10 (spin) | 500 | Te12Cl4O22 | 16.530 | 4 | −494.97568 |  | 0.4191 |
| VASP | r2scan+rvv10 | 600 | Te12Cl4O22 | 16.029 | 4 | −495.13670 | 0.024 | 0.0344 |
| VASP | r2scan+rvv10 | 600 | Te12Cl4O22 | 16.029 | 12 | −495.13628 | 0.021 | 0.0326 |
